# The study of a defect for F1-1: CsAlSnAs2

Its self-consistent runs, the preliminary ones and those for corrections included. Energies and band edges depend on the cutoff and k-points, and different programs and functionals share no zero. A gap that is reported also takes in k-points off these meshes
| Program | Functional | Cutoff (eV) | Cell | Å³/atom | k-points | Energy (eV) | Band edges on its mesh (eV) | Pressure (GPa) | Largest force (eV/Å) |
| --- | --- | --- | --- | --- | --- | --- | --- | --- | --- |
| Our DFT code | r2scan+rvv10 | 500 | Cs4Al4Sn4As8 | 30.432 | 9 | −87959.02618 | 6.9259 7.9231 | −0.066 | 0.0405 |
| Our DFT code | r2scan+rvv10 | 500 | Cs4Al4Sn4As8 | 30.378 | 14 | −87959.05332 | 6.9328 7.9698 | 0.004 | 0.0040 |
| Our DFT code | r2scan+rvv10 | 500 | Cs4Al4Sn4As8 | 30.378 | 20 | −87959.05334 | 6.9328 7.9698 | 0.004 | 0.0042 |
| Our DFT code | r2scan (the frozen core as stored) | 500 | Cs4Al4Sn4As8 | 30.378 | 9 | −87987.43513 | 6.9560 8.0264 | 0.638 | 0.0632 |
| Our DFT code | r2scan (the frozen core as stored) | 500 | Cs4Al4Sn4As8 | 30.378 | 20 | −87987.45555 | 6.9547 8.0252 | 0.634 | 0.0559 |
| Our DFT code | r2scan (the frozen core as stored) | 500 | Cs4Al4Sn4As8 | 30.378 | 20 | −87987.45555 | 6.9547 8.0252 |  |  |
| Our DFT code | hse06 (the frozen core as stored) | 500 | Cs4Al4Sn4As8 | 30.378 | 6 | −87835.63512 | 6.7907 8.1024 |  |  |
| Our DFT code | r2scan (the frozen core as stored) | 500 | Cs4Al4Sn4As8 | 30.378 | 17 | −87987.45492 | 6.9548 8.0253 | 0.633 | 0.0544 |
| VASP | r2scan | 330 | Cs4Al4Sn4As8 | 30.378 | 17 | −354.45939 |  | 0.570 | 0.0437 |
| VASP | r2scan+rvv10 | 330 | Cs4Al4Sn4As8 | 30.378 | 17 | −350.02706 |  | −0.009 | 0.0364 |
| Our DFT code | r2scan | 500 | Cs4Al4Sn4As8 | 30.378 | 9 | −87987.44643 | 6.9567 8.0293 | 0.672 | 0.0483 |
| Our DFT code | r2scan | 500 | Cs4Al4Sn4As8 | 30.378 | 20 | −87987.46680 | 6.9554 8.0282 | 0.667 | 0.0411 |
| Our DFT code | r2scan | 500 | Cs4Al4Sn4As8 | 30.378 | 9 | −87987.44643 | 6.9567 8.0293 |  |  |
| Our DFT code | r2scan | 500 | Cs4Al4Sn4As8 | 30.378 | 28 | −87987.46597 | 6.9554 8.2214 |  |  |
| VASP | r2scan+rvv10 | 330 | Al1 | 15.904 | 120 | −6.67099 |  | −0.525 | 0.0000 |
| VASP | r2scan+rvv10 | 330 | Cs1 | 123.293 | 29 | −24.55962 |  | −0.113 | 0.0000 |
| VASP | r2scan+rvv10 | 330 | Sn2 | 35.394 | 35 | −48.66989 |  | −1.021 | 0.0000 |
| Our DFT code | r2scan+rvv10 (spin) | 500 | Al1As1 | 22.910 | 16 | −5404.52784 | 6.0404 7.8025 | −0.624 | 0.0000 |
| Our DFT code | r2scan+rvv10 | 500 | Al1As1 | 22.749 | 10 | −5404.50774 | 6.1248 8.0966 | −0.034 | 0.0000 |
| Our DFT code | r2scan+rvv10 | 500 | Al1As1 | 22.749 | 35 | −5404.53790 | 6.1131 7.9393 | −0.100 | 0.0000 |
| Our DFT code | r2scan+rvv10 (spin) | 500 | As4Sn4Cs4 | 37.895 | 12 | −66340.68254 |  | −0.453 | 0.2396 |
| Our DFT code | r2scan+rvv10 | 500 | As4Sn4Cs4 | 35.743 | 12 | −66340.82150 | 7.5965 8.1203 | −0.001 | 0.0039 |
| Our DFT code | r2scan+rvv10 | 500 | As4Sn4Cs4 | 35.743 | 30 | −66340.82463 | 7.5989 8.0073 | −0.004 | 0.0072 |
| Our DFT code | r2scan+rvv10 (spin) | 500 | Cs8Sn46 | 35.965 | 4 | −323167.71179 |  | 0.174 | 0.0849 |
| Our DFT code | r2scan+rvv10 | 500 | Cs8Sn46 | 36.154 | 4 | −323167.79873 |  | 0.000 | 0.0028 |
| Our DFT code | r2scan+rvv10 | 500 | Cs8Sn46 | 36.154 | 8 | −323167.80123 |  | 0.000 | 0.0148 |
| Our DFT code | r2scan+rvv10 (spin) | 500 | Cs6Al4As6 | 32.156 | 10 | −65453.93887 | 6.5068 8.1712 | −0.537 | 0.0763 |
| Our DFT code | r2scan+rvv10 | 500 | Cs6Al4As6 | 31.687 | 6 | −65453.95535 | 6.6286 8.5093 | −0.167 | 0.0322 |
| Our DFT code | r2scan+rvv10 | 500 | Cs6Al4As6 | 31.687 | 26 | −65453.96382 | 6.6514 8.1914 | −0.166 | 0.0345 |
| Our DFT code | r2scan+rvv10 (spin) | 500 | Cs4Sn12As12 | 33.159 | 6 | −153544.28434 | 6.8875 8.0572 | −0.701 | 0.1294 |
| Our DFT code | r2scan+rvv10 | 500 | Cs4Sn12As12 | 31.340 | 5 | −153544.58273 | 7.6555 8.8210 | −0.022 | 0.0392 |
| Our DFT code | r2scan+rvv10 | 500 | Cs4Sn12As12 | 31.340 | 18 | −153544.55502 | 7.7196 8.6711 | −0.018 | 0.0534 |
| Our DFT code | r2scan+rvv10 (spin) | 500 | Cs4Sn2As4 | 40.788 | 11 | −54267.25255 | 5.6510 6.8587 | −0.652 | 0.0193 |
| Our DFT code | r2scan+rvv10 | 500 | Cs4Sn2As4 | 39.257 | 6 | −54267.28266 | 5.9964 7.3095 | −0.004 | 0.0019 |
| Our DFT code | r2scan+rvv10 | 500 | Cs4Sn2As4 | 39.257 | 22 | −54267.28763 | 5.9950 7.3088 | 0.000 | 0.0021 |

Its other runs
| Program | Run | Functional | Cutoff or basis | Atoms | k-mesh | Charge | Energy (eV) | Levels round the gap (eV) |
| --- | --- | --- | --- | --- | --- | --- | --- | --- |
| VASP | supercell | pbesol | 300 eV | 60 | one point |  | −259.64974 | 2.777 3.031 4.522 4.632 |
| VASP | supercell | pbesol | 300 eV | 59 | one point | +3 | −261.79289 | 2.611 2.814 3.002 3.576 |
| VASP | supercell | pbesol | 300 eV | 59 | one point | +3 | −261.54184 | 2.634 2.876 3.455 4.319 |
| VASP | supercell | pbesol | 300 eV | 59 | one point | +3 | −261.23996 | 2.714 2.768 2.866 3.877 |
| VASP | supercell | pbesol | 300 eV | 59 | one point | +1 | −255.89781 | 2.780 2.908 3.497 3.648 |
| VASP | supercell | pbesol | 300 eV | 59 | one point | +1 | −255.89827 | 2.780 2.911 3.516 3.680 |
| VASP | supercell | pbesol | 300 eV | 59 | one point | +1 | −255.89559 | 2.781 2.916 3.524 3.715 |
| VASP | supercell | pbesol | 300 eV | 59 | one point | -1 | −249.13965 | 2.942 3.266 3.837 4.472 |
| VASP | supercell | pbesol | 300 eV | 59 | one point | -1 | −249.13739 | 2.942 3.257 3.824 4.464 |
| VASP | supercell | pbesol | 300 eV | 59 | one point | -1 | −249.13546 | 2.940 3.261 3.819 4.463 |
| VASP | supercell | pbesol | 300 eV | 59 | one point | -1 | −249.01547 | 3.325 3.353 4.471 4.537; 2.821 2.945 3.554 3.579 |
| VASP | supercell | pbesol | 300 eV | 59 | one point | -3 | −242.10118 | 3.357 3.392 4.405 4.475 |
| VASP | supercell | pbesol | 300 eV | 59 | one point | -3 | −242.10237 | 3.361 3.391 4.408 4.477 |
| VASP | supercell | pbesol | 300 eV | 59 | one point | -3 | −242.09894 | 3.353 3.388 4.408 4.476 |
| VASP | supercell | pbesol | 300 eV | 59 | one point | -2 | −245.56183 | 3.318 3.397 4.436 4.504; 2.953 3.361 3.564 4.446 |
| VASP | supercell | pbesol | 300 eV | 59 | one point | -2 | −245.57203 | 3.324 3.388 4.436 4.508; 2.897 3.361 3.552 4.448 |
| VASP | supercell | pbesol | 300 eV | 59 | one point | -2 | −245.56440 | 3.306 3.405 4.435 4.504; 2.950 3.352 3.569 4.445 |
| VASP | supercell | pbesol | 300 eV | 59 | one point |  | −252.50711 | 2.899 3.297 3.694 4.505; 2.784 2.940 3.513 3.766 |
| VASP | supercell | pbesol | 300 eV | 59 | one point |  | −252.50927 | 2.900 3.258 3.713 4.496; 2.781 2.936 3.477 3.790 |
| VASP | supercell | pbesol | 300 eV | 59 | one point |  | −252.51154 | 2.897 3.277 3.726 4.504; 2.782 2.943 3.502 3.787 |
| VASP | supercell | pbesol | 300 eV | 59 | one point | +2 | −258.84048 | 2.772 2.918 3.506 3.717; 2.606 2.818 2.982 3.562 |
| VASP | supercell | pbesol | 300 eV | 59 | one point | +2 | −258.83767 | 2.768 2.902 3.488 3.681; 2.608 2.813 2.965 3.540 |
| VASP | supercell | pbesol | 300 eV | 59 | one point | +2 | −258.84027 | 2.771 2.918 3.506 3.717; 2.609 2.817 2.983 3.563 |
| VASP | supercell | r2scan+rvv10 | 330 eV | 60 | one point |  | −1051.18792 | 3.223 3.452 5.232 5.337 |
| VASP | supercell | r2scan+rvv10 | 330 eV | 59 | one point | +3 | −1044.90814 | 3.066 3.253 3.461 4.125 |
| VASP | supercell | r2scan+rvv10 | 330 eV | 59 | one point | +1 | −1038.09965 | 3.217 3.350 4.057 4.220 |
| VASP | supercell | r2scan+rvv10 | 330 eV | 59 | one point | -1 | −1030.27305 | 3.400 3.787 4.456 5.183 |
| VASP | supercell | r2scan+rvv10 | 330 eV | 59 | one point | -3 | −1022.11264 | 3.908 3.933 5.116 5.168 |
| VASP | supercell | r2scan+rvv10 | 330 eV | 59 | one point | -2 | −1026.17980 | 3.806 3.890 5.149 5.203; 3.387 3.916 4.219 5.159 |
| VASP | supercell | r2scan+rvv10 | 330 eV | 59 | one point |  | −1034.25203 | 3.317 3.689 4.313 5.216; 3.219 3.406 4.210 4.417 |
| VASP | supercell | r2scan+rvv10 | 330 eV | 59 | one point | +2 | −1041.50977 | 3.192 3.336 4.015 4.251; 3.063 3.271 3.470 4.129 |
| VASP | supercell | pbesol | 300 eV | 60 | one point |  | −259.64939 | 2.776 3.032 4.521 4.631 |
| VASP | supercell | r2scan+rvv10 | 330 eV | 59 | one point |  | −1034.05701 | 3.315 3.381 4.257 5.199; 3.219 3.383 3.795 4.391 |
